# A shear to the peak of the stress for S1: Rb3Cu2SeBr3

Its self-consistent runs, the preliminary ones and those for corrections included. Energies and band edges depend on the cutoff and k-points, and different programs and functionals share no zero. A gap that is reported also takes in k-points off these meshes
| Program | Functional | Cutoff (eV) | Cell | Å³/atom | k-points | Energy (eV) | Band edges on its mesh (eV) | Pressure (GPa) | Largest force (eV/Å) |
| --- | --- | --- | --- | --- | --- | --- | --- | --- | --- |
| Our DFT code | r2scan+rvv10 | 500 | Rb12Cu8Se4Br12 | 32.805 | 8 | −147812.71737 | 4.4159 5.4840 | −0.000 | 0.0059 |
| Our DFT code | r2scan+rvv10 | 500 | Rb12Cu8Se4Br12 | 32.805 | 15 | −147812.72137 | 4.4563 5.4834 | −0.003 | 0.0063 |
| Our DFT code | r2scan+rvv10 | 500 | Rb12Cu8Se4Br12 | 32.805 | 11 | −147812.71887 | 4.4773 5.4783 | −0.006 | 0.0003 |
| Our DFT code | r2scan+rvv10 | 500 | Rb12Cu8Se4Br12 | 33.133 | 11 | −147812.70391 | 4.3891 5.4262 | −0.179 | 0.0007 |
| Our DFT code | r2scan+rvv10 | 500 | Rb12Cu8Se4Br12 | 33.133 | 11 | −147812.70861 | 4.3797 5.3793 | −0.174 | 0.0006 |
| Our DFT code | r2scan+rvv10 | 500 | Rb12Cu8Se4Br12 | 33.133 | 19 | −147812.70860 | 4.3172 5.3793 | −0.174 | 0.0010 |
| Our DFT code | r2scan+rvv10 | 500 | Rb12Cu8Se4Br12 | 33.133 | 11 | −147812.70750 | 4.4084 5.4077 | −0.181 | 0.0005 |
| Our DFT code | r2scan+rvv10 | 500 | Rb12Cu8Se4Br12 | 33.133 | 19 | −147812.70754 | 4.3432 5.4077 | −0.181 | 0.0010 |
| Our DFT code | r2scan+rvv10 | 500 | Rb12Cu8Se4Br12 | 32.805 | 11 | −147812.71630 | 4.4786 5.4780 | −0.006 | 0.0009 |
| Our DFT code | r2scan+rvv10 | 500 | Rb12Cu8Se4Br12 | 32.805 | 19 | −147812.71630 | 4.4132 5.4781 | −0.006 | 0.0015 |
| Our DFT code | r2scan+rvv10 | 500 | Rb12Cu8Se4Br12 | 32.805 | 11 | −147812.71444 | 4.4577 5.4532 | −0.026 | 0.0010 |
| Our DFT code | r2scan+rvv10 | 500 | Rb12Cu8Se4Br12 | 32.805 | 19 | −147812.71449 | 4.3925 5.4533 | −0.026 | 0.0012 |
| Our DFT code | r2scan+rvv10 | 500 | Rb12Cu8Se4Br12 | 32.794 | 11 | −147812.71888 | 4.4809 5.4812 | 0.001 | 0.0009 |
| Our DFT code | r2scan+rvv10 | 500 | Rb12Cu8Se4Br12 | 32.761 | 11 | −147812.67520 | 4.4993 5.4936 | −0.000 | 0.0010 |
| Our DFT code | r2scan+rvv10 | 500 | Rb12Cu8Se4Br12 | 32.761 | 19 | −147812.67524 | 4.4331 5.4937 | −0.000 | 0.0014 |
| Our DFT code | r2scan+rvv10 | 500 | Rb12Cu8Se4Br12 | 32.759 | 11 | −147812.67572 | 4.4944 5.4893 | 0.004 | 0.0013 |
| Our DFT code | r2scan+rvv10 | 500 | Rb12Cu8Se4Br12 | 32.759 | 19 | −147812.67577 | 4.4287 5.4893 | 0.004 | 0.0015 |
| Our DFT code | r2scan+rvv10 | 500 | Rb12Cu8Se4Br12 | 32.766 | 11 | −147812.67574 | 4.4931 5.4885 | 0.000 | 0.0007 |
| Our DFT code | r2scan+rvv10 | 500 | Rb12Cu8Se4Br12 | 32.766 | 19 | −147812.67578 | 4.4275 5.4885 | 0.000 | 0.0011 |
| Our DFT code | r2scan+rvv10 | 500 | Rb12Cu8Se4Br12 | 32.728 | 11 | −147812.53762 | 4.5153 5.5009 | −0.034 | 0.0013 |
| Our DFT code | r2scan+rvv10 | 500 | Rb12Cu8Se4Br12 | 32.728 | 19 | −147812.53767 | 4.4500 5.5009 | −0.034 | 0.0019 |
| Our DFT code | r2scan+rvv10 | 500 | Rb12Cu8Se4Br12 | 32.679 | 11 | −147812.53885 | 4.5257 5.5120 | 0.000 | 0.0004 |
| Our DFT code | r2scan+rvv10 | 500 | Rb12Cu8Se4Br12 | 32.679 | 19 | −147812.53884 | 4.4607 5.5120 | 0.000 | 0.0010 |
| Our DFT code | r2scan+rvv10 | 500 | Rb12Cu8Se4Br12 | 32.591 | 11 | −147812.31261 | 4.5578 5.5319 | −0.045 | 0.0004 |
| Our DFT code | r2scan+rvv10 | 500 | Rb12Cu8Se4Br12 | 32.591 | 19 | −147812.31261 | 4.4936 5.5319 | −0.045 | 0.0010 |
| Our DFT code | r2scan+rvv10 | 500 | Rb12Cu8Se4Br12 | 32.526 | 11 | −147812.31505 | 4.5693 5.5461 | −0.004 | 0.0008 |
| Our DFT code | r2scan+rvv10 | 500 | Rb12Cu8Se4Br12 | 32.526 | 19 | −147812.31510 | 4.5057 5.5461 | −0.004 | 0.0008 |
| Our DFT code | r2scan+rvv10 | 500 | Rb12Cu8Se4Br12 | 32.521 | 11 | −147812.31522 | 4.5706 5.5478 | 0.001 | 0.0014 |
| Our DFT code | r2scan+rvv10 | 500 | Rb12Cu8Se4Br12 | 32.521 | 19 | −147812.31528 | 4.5072 5.5479 | 0.001 | 0.0013 |
| Our DFT code | r2scan+rvv10 | 500 | Rb12Cu8Se4Br12 | 32.357 | 11 | −147812.00916 | 4.5991 5.5709 | −0.065 | 0.0005 |
| Our DFT code | r2scan+rvv10 | 500 | Rb12Cu8Se4Br12 | 32.357 | 19 | −147812.00921 | 4.5378 5.5709 | −0.065 | 0.0012 |
| Our DFT code | r2scan+rvv10 | 500 | Rb12Cu8Se4Br12 | 32.257 | 11 | −147812.01159 | 4.6175 5.5937 | −0.014 | 0.0007 |
| Our DFT code | r2scan+rvv10 | 500 | Rb12Cu8Se4Br12 | 32.257 | 19 | −147812.01163 | 4.5567 5.5937 | −0.014 | 0.0009 |
| Our DFT code | r2scan+rvv10 | 500 | Rb12Cu8Se4Br12 | 32.222 | 11 | −147812.01258 | 4.6194 5.6009 | −0.000 | 0.0003 |
| Our DFT code | r2scan+rvv10 | 500 | Rb12Cu8Se4Br12 | 32.222 | 19 | −147812.01263 | 4.5592 5.6010 | −0.000 | 0.0009 |
| Our DFT code | r2scan+rvv10 | 500 | Rb12Cu8Se4Br12 | 31.906 | 11 | −147811.64808 | 4.6505 5.6478 | −0.090 | 0.0010 |
| Our DFT code | r2scan+rvv10 | 500 | Rb12Cu8Se4Br12 | 31.906 | 19 | −147811.64817 | 4.5947 5.6478 | −0.090 | 0.0010 |
| Our DFT code | r2scan+rvv10 | 500 | Rb12Cu8Se4Br12 | 31.658 | 11 | −147811.67332 | 4.6657 5.6896 | −0.087 | 0.0001 |
| Our DFT code | r2scan+rvv10 | 500 | Rb12Cu8Se4Br12 | 31.202 | 11 | −147811.73878 | 4.7001 5.7973 | 0.027 | 0.0009 |
| Our DFT code | r2scan+rvv10 | 500 | Rb12Cu8Se4Br12 | 30.887 | 11 | −147811.75576 | 4.6642 5.8749 | 0.065 | 0.0010 |
| Our DFT code | r2scan+rvv10 | 500 | Rb12Cu8Se4Br12 | 31.051 | 11 | −147811.75919 | 4.6333 5.8254 | −0.010 | 0.0017 |
| Our DFT code | r2scan+rvv10 | 500 | Rb12Cu8Se4Br12 | 31.063 | 11 | −147811.75887 | 4.6450 5.8260 | −0.000 | 0.0007 |
| Our DFT code | r2scan+rvv10 | 500 | Rb12Cu8Se4Br12 | 31.053 | 11 | −147811.75897 | 4.6436 5.8285 | 0.000 | 0.0004 |
| Our DFT code | r2scan+rvv10 | 500 | Rb12Cu8Se4Br12 | 32.374 | 11 | −147812.17273 | 4.5988 5.5768 | 0.012 | 0.0012 |
| Our DFT code | r2scan+rvv10 | 500 | Rb12Cu8Se4Br12 | 32.374 | 19 | −147812.17275 | 4.5368 5.5769 | 0.012 | 0.0015 |
| Our DFT code | r2scan+rvv10 | 500 | Rb12Cu8Se4Br12 | 32.393 | 11 | −147812.17299 | 4.5951 5.5720 | 0.003 | 0.0015 |
| Our DFT code | r2scan+rvv10 | 500 | Rb12Cu8Se4Br12 | 32.393 | 19 | −147812.17300 | 4.5331 5.5720 | 0.002 | 0.0015 |
| Our DFT code | r2scan+rvv10 | 500 | Rb12Cu8Se4Br12 | 32.401 | 11 | −147812.17296 | 4.5954 5.5715 | −0.001 | 0.0003 |
| Our DFT code | r2scan+rvv10 | 500 | Rb12Cu8Se4Br12 | 32.401 | 19 | −147812.17297 | 4.5332 5.5716 | −0.001 | 0.0009 |
| Our DFT code | r2scan+rvv10 | 500 | Rb12Cu8Se4Br12 | 32.066 | 11 | −147811.83717 | 4.6347 5.6231 | −0.035 | 0.0011 |
| Our DFT code | r2scan+rvv10 | 500 | Rb12Cu8Se4Br12 | 32.066 | 19 | −147811.83727 | 4.5765 5.6231 | −0.035 | 0.0015 |
| Our DFT code | r2scan+rvv10 | 500 | Rb12Cu8Se4Br12 | 31.974 | 11 | −147811.83909 | 4.6460 5.6433 | −0.001 | 0.0011 |
| Our DFT code | r2scan+rvv10 | 500 | Rb12Cu8Se4Br12 | 31.974 | 19 | −147811.83918 | 4.5888 5.6434 | −0.001 | 0.0013 |
| Our DFT code | r2scan+rvv10 | 500 | Rb12Cu8Se4Br12 | 31.942 | 11 | −147811.84017 | 4.6462 5.6521 | 0.008 | 0.0005 |
| Our DFT code | r2scan+rvv10 | 500 | Rb12Cu8Se4Br12 | 31.944 | 11 | −147811.84057 | 4.6452 5.6527 | 0.006 | 0.0006 |
| Our DFT code | r2scan+rvv10 | 500 | Rb12Cu8Se4Br12 | 31.957 | 11 | −147811.84100 | 4.6427 5.6511 | 0.000 | 0.0002 |
| Our DFT code | r2scan+rvv10 | 500 | Rb12Cu8Se4Br12 | 32.092 | 11 | −147811.92734 | 4.6310 5.6246 | 0.004 | 0.0007 |
| Our DFT code | r2scan+rvv10 | 500 | Rb12Cu8Se4Br12 | 32.092 | 19 | −147811.92741 | 4.5726 5.6246 | 0.004 | 0.0011 |
| Our DFT code | r2scan+rvv10 | 500 | Rb12Cu8Se4Br12 | 32.104 | 11 | −147811.92736 | 4.6316 5.6226 | 0.000 | 0.0010 |
| Our DFT code | r2scan+rvv10 | 500 | Rb12Cu8Se4Br12 | 32.104 | 19 | −147811.92742 | 4.5729 5.6226 | 0.000 | 0.0013 |
| Our DFT code | r2scan+rvv10 | 500 | Rb12Cu8Se4Br12 | 31.818 | 11 | −147811.75705 | 4.6531 5.6784 | −0.020 | 0.0005 |
| Our DFT code | r2scan+rvv10 | 500 | Rb12Cu8Se4Br12 | 31.749 | 11 | −147811.76010 | 4.6511 5.6899 | −0.033 | 0.0002 |
| Our DFT code | r2scan+rvv10 | 500 | Rb12Cu8Se4Br12 | 31.379 | 11 | −147811.79499 | 4.6548 5.7756 | −0.014 | 0.0007 |
| Our DFT code | r2scan+rvv10 | 500 | Rb12Cu8Se4Br12 | 30.971 | 11 | −147811.77845 | 4.6570 5.8828 | 0.081 | 0.0007 |
| Our DFT code | r2scan+rvv10 | 500 | Rb12Cu8Se4Br12 | 31.245 | 11 | −147811.79731 | 4.6221 5.7790 | −0.021 | 0.0007 |
| Our DFT code | r2scan+rvv10 | 500 | Rb12Cu8Se4Br12 | 31.233 | 11 | −147811.79686 | 4.6413 5.7850 | −0.001 | 0.0019 |
| Our DFT code | r2scan+rvv10 | 500 | Rb12Cu8Se4Br12 | 31.203 | 11 | −147811.79664 | 4.6327 5.7793 | −0.003 | 0.0011 |
| Our DFT code | r2scan+rvv10 | 500 | Rb12Cu8Se4Br12 | 31.205 | 11 | −147811.79672 | 4.6355 5.7840 | 0.001 | 0.0003 |
